# A search under pressure: KY6AgAuBr21

DFT here is VASP in r²SCAN+rVV10.

P1 at 5 GPa, as DFT relaxed it:
P1; a 8.250, b 8.308, c 11.545, α 87.2, β 73.0, γ 89.9
K 0.088 0.057 0.971
Y 0.126 0.689 0.752
Y 0.733 0.368 0.999
Y 0.747 0.183 0.388
Y 0.076 0.863 0.385
Y 0.412 0.721 0.006
Y 0.415 0.520 0.397
Ag 0.418 0.269 0.762
Au 0.727 0.138 0.796
Br 0.742 0.641 0.829
Br 0.063 0.979 0.675
Br 0.199 0.582 0.243
Br 0.748 0.906 0.543
Br 0.087 0.195 0.387
Br 0.067 0.687 0.997
Br 0.947 0.318 0.140
Br 0.058 0.353 0.813
Br 0.440 0.590 0.644
Br 0.520 0.253 0.239
Br 0.067 0.579 0.541
Br 0.410 0.855 0.402
Br 0.393 0.380 0.984
Br 0.294 0.977 0.143
Br 0.406 0.920 0.805
Br 0.760 0.316 0.622
Br 0.857 0.919 0.239
Br 0.401 0.220 0.534
Br 0.754 0.527 0.385
Br 0.710 0.016 0.994
Br 0.630 0.642 0.142
K has 8 Br at 2.99–3.58 Å; Y has 6 to 8 Br at 2.63–3.09 Å; Ag has 6 Br at 2.70–2.95 Å; Au has 2 Br at 2.39–2.42 Å.

VASP's OSZICAR for P1 at 5 GPa, and the stress from its OUTCAR, to which the script adds a correction for the finite basis (the Pulay stress):
       N       E                     dE             d eps       ncg     rms          rms(c)
DAV:   1    -0.524580940993E+03   -0.52458E+03   -0.62518E+00  4376   0.113E+01    0.394E+00
DAV:   2    -0.524499587428E+03    0.81354E-01   -0.46688E-01  5496   0.316E+00    0.213E+00
DAV:   3    -0.524489364124E+03    0.10223E-01   -0.15732E-01  5712   0.216E+00    0.163E+00
DAV:   4    -0.524490097499E+03   -0.73337E-03   -0.22854E-02  5448   0.624E-01    0.146E+00
DAV:   5    -0.524491458453E+03   -0.13610E-02   -0.15709E-02  5776   0.161E+00    0.497E-01
DAV:   6    -0.524491045605E+03    0.41285E-03   -0.10240E-02  4688   0.301E-01    0.565E-01
DAV:   7    -0.524489649020E+03    0.13966E-02   -0.27641E-03  5856   0.677E-01    0.400E-01
DAV:   8    -0.524489633980E+03    0.15040E-04   -0.32153E-03  6120   0.312E-01    0.146E-01
DAV:   9    -0.524489673523E+03   -0.39543E-04   -0.98594E-05  4736   0.870E-02    0.131E-01
DAV:  10    -0.524489653217E+03    0.20306E-04   -0.92212E-05  4304   0.140E-01    0.368E-02
DAV:  11    -0.524489659694E+03   -0.64767E-05   -0.10246E-04  4816   0.691E-02    0.370E-02
DAV:  12    -0.524489658878E+03    0.81610E-06   -0.15461E-05  2624   0.262E-02
   1 F= -.52448966E+03 E0= -.52448966E+03  d E =-.114073E-22
  in kB      49.56151    50.13334    49.25527    -0.21273     0.13663    -0.19818
  external pressure =       49.65 kB  Pullay stress =        0.00 kB

Au at 5 GPa, as DFT relaxed it:
Fm-3m; a 4.064, b 4.064, c 4.064, α 90.0, β 90.0, γ 90.0
Au 4a 0.000 0.000 0.000
Au has 12 neighbours at 2.87 Å.

VASP's OSZICAR for Au at 5 GPa, and the stress from its OUTCAR, to which the script adds a correction for the finite basis (the Pulay stress):
       N       E                     dE             d eps       ncg     rms          rms(c)
DAV:   1    -0.494329433281E+02   -0.49433E+02   -0.59741E-01  8000   0.126E+01    0.529E+00
DAV:   2    -0.494201928132E+02    0.12751E-01   -0.84455E-03  7880   0.175E+00    0.350E+00
DAV:   3    -0.494195464284E+02    0.64638E-03   -0.33655E-03  7928   0.841E-01    0.622E-01
DAV:   4    -0.494194251983E+02    0.12123E-03   -0.27904E-04  7480   0.449E-01    0.304E-02
DAV:   5    -0.494194348146E+02   -0.96163E-05   -0.14158E-05  6632   0.371E-02    0.183E-02
DAV:   6    -0.494194369668E+02   -0.21522E-05   -0.34239E-07  6360   0.140E-02    0.120E-03
DAV:   7    -0.494194370395E+02   -0.72666E-07   -0.80439E-08  3712   0.278E-03
   1 F= -.49419437E+02 E0= -.49418959E+02  d E =-.955955E-03
  in kB      51.37758    51.37758    51.37758    -0.00000    -0.00000     0.00000
  external pressure =       51.38 kB  Pullay stress =        0.00 kB

AgBr at 5 GPa, as DFT relaxed it:
Fm-3m; a 5.587, b 5.587, c 5.587, α 90.0, β 90.0, γ 90.0
Ag 4b 0.500 0.000 0.000
Br 4a 0.000 0.000 0.000
Ag has 6 Br at 2.79 Å.

VASP's OSZICAR for AgBr at 5 GPa, and the stress from its OUTCAR, to which the script adds a correction for the finite basis (the Pulay stress):
       N       E                     dE             d eps       ncg     rms          rms(c)
DAV:   1    -0.326607356135E+02   -0.32661E+02   -0.71471E-01  1648   0.712E+00    0.837E-01
DAV:   2    -0.326542782099E+02    0.64574E-02   -0.25757E-02  1888   0.211E+00    0.525E-01
DAV:   3    -0.326529033799E+02    0.13748E-02   -0.29832E-03  1984   0.562E-01    0.181E-01
DAV:   4    -0.326527425563E+02    0.16082E-03   -0.81974E-04  1744   0.458E-01    0.282E-02
DAV:   5    -0.326527313900E+02    0.11166E-04   -0.82701E-05  1808   0.153E-01    0.145E-02
DAV:   6    -0.326527374815E+02   -0.60914E-05   -0.94826E-06  1904   0.231E-02    0.108E-03
DAV:   7    -0.326527371196E+02    0.36185E-06   -0.33287E-07  1424   0.330E-03
   1 F= -.32652737E+02 E0= -.32652737E+02  d E =-.197022E-39
  in kB      45.42710    45.42710    45.42710     0.00000    -0.00000     0.00000
  external pressure =       45.43 kB  Pullay stress =        0.00 kB

AgAuBr4 at 5 GPa, as DFT relaxed it:
C2/c; a 15.483, b 3.690, c 11.702, α 90.0, β 121.6, γ 90.0
Ag 4e 0.000 0.704 0.250
Au 4d 0.250 0.750 0.000
Br 8f 0.085 0.691 0.979
Br 8f 0.831 0.033 0.721
Ag has 4 Br at 2.64–2.71 Å; Au has 4 Br at 2.44–2.45 Å.

VASP's OSZICAR for AgAuBr4 at 5 GPa, and the stress from its OUTCAR, to which the script adds a correction for the finite basis (the Pulay stress):
       N       E                     dE             d eps       ncg     rms          rms(c)
DAV:   1    -0.243856594812E+03   -0.24386E+03   -0.37272E+00  8640   0.146E+01    0.608E+00
DAV:   2    -0.243823708619E+03    0.32886E-01   -0.21880E-01  9992   0.711E+00    0.412E+00
DAV:   3    -0.243829562426E+03   -0.58538E-02   -0.11459E-01  9792   0.307E+00    0.634E-01
DAV:   4    -0.243824073607E+03    0.54888E-02   -0.37455E-02  8600   0.340E+00    0.211E-01
DAV:   5    -0.243824502153E+03   -0.42855E-03   -0.51958E-03  9392   0.896E-01    0.480E-02
DAV:   6    -0.243824538241E+03   -0.36088E-04   -0.19321E-04  9528   0.947E-02    0.231E-02
DAV:   7    -0.243824543197E+03   -0.49568E-05   -0.70359E-06  4696   0.414E-02    0.109E-02
DAV:   8    -0.243824543393E+03   -0.19572E-06   -0.88154E-06  4440   0.289E-02
   1 F= -.24382454E+03 E0= -.24382454E+03  d E =-.376450E-13
  in kB      47.92235    47.64143    47.85327     0.00000    -0.00000    -0.00539
  external pressure =       47.81 kB  Pullay stress =        0.00 kB

YBr3 at 5 GPa, as DFT relaxed it:
Cmcm; a 3.852, b 11.817, c 8.779, α 90.0, β 90.0, γ 90.0
Y 4c 0.000 0.244 0.250
Br 8f 0.500 0.360 0.436
Br 4c 0.000 0.426 0.750
Y has 8 Br at 2.78–3.02 Å.

VASP's OSZICAR for YBr3 at 5 GPa, and the stress from its OUTCAR, to which the script adds a correction for the finite basis (the Pulay stress):
       N       E                     dE             d eps       ncg     rms          rms(c)
DAV:   1    -0.135292107055E+03   -0.13529E+03   -0.13818E+00  2520   0.722E+00    0.132E+00
DAV:   2    -0.135232122385E+03    0.59985E-01   -0.10089E-01  3048   0.151E+00    0.462E-01
DAV:   3    -0.135228440596E+03    0.36818E-02   -0.30704E-02  3008   0.724E-01    0.973E-01
DAV:   4    -0.135228739582E+03   -0.29899E-03   -0.20245E-03  3168   0.191E-01    0.127E+00
DAV:   5    -0.135229048596E+03   -0.30901E-03   -0.27721E-03  2872   0.254E-01    0.516E-01
DAV:   6    -0.135228796305E+03    0.25229E-03   -0.65188E-04  3056   0.117E-01    0.420E-01
DAV:   7    -0.135228786834E+03    0.94708E-05   -0.59097E-05  2904   0.309E-02    0.395E-01
DAV:   8    -0.135228762804E+03    0.24029E-04   -0.24249E-05  2880   0.227E-02    0.251E-01
DAV:   9    -0.135228753031E+03    0.97736E-05   -0.11112E-05  2960   0.142E-02    0.181E-01
DAV:  10    -0.135228746112E+03    0.69184E-05   -0.10267E-05  2880   0.137E-02    0.931E-02
DAV:  11    -0.135228744321E+03    0.17919E-05   -0.20428E-06  1768   0.650E-03
   1 F= -.13522874E+03 E0= -.13522874E+03  d E =-.676056E-30
  in kB      49.78620    49.59887    49.92066     0.00000     0.00000     0.00000
  external pressure =       49.77 kB  Pullay stress =        0.00 kB

Further known sources of error: forms, sites, paths or phases that the search missed.
